# Infrared spectrum and reflectivity: Yb4Pb3Se3N12, polymorph S26

The nominal charges in Yb4Pb3Se3N12 are Yb +3, Pb +4, Se +4 and N -3.

Settings, polymorph S26 of Yb4Pb3Se3N12
Our DFT code, 500 eV, 0 K, no spin–orbit coupling; structure and forces: r²SCAN+rVV10 with a Hubbard U of 4.36 eV on Yb; field response: HSE06
U of 4.36 eV on Yb: the same as in the magnetic calculations, where it is matched to HSE06
collinear spins, 0.0 μB in the cell: opposed moments (2 Yb up, 2 Yb down), reached from a start in another order; the lowest order of the magnetic calculations needs a larger cell
error bars cover: for a frequency the k-mesh, cutoff, step and force noise, and for strengths the field's k-mesh; never the functional's error or temperature
not calculated: line widths, overtones, free carriers

Strongest infrared lines, then the highest, polymorph S26 of Yb4Pb3Se3N12 (63 allowed)
cm⁻¹           symmetry  km/mol per formula unit  share  kinetic energy; motion
381.0          A         4092                     32%    N 95%; stretches Yb–N
305.2          A         2452                     19%    N 94%; stretches Yb–N
325.2          A         2040                     16%    N 96%; stretches Yb–N
51.7 ± 0.9     A         526                      4%     Se 71%, Pb 23%
60.9           A         489                      4%     Se 62%, Pb 20%, N 16%
2412.6 ± 27.9  A         0.0002                   0%     N 100%; stretches N–N
2411.4         A         0.0023                   0%     N 100%; stretches N–N
2397.2         A         0.541                    0%     N 100%; stretches N–N
whole strength: 12593 ± 36 km/mol per formula unit, unsettled on its k-mesh (the bar is only the change on another k-mesh)
modes within their noise of zero: 9 cm⁻¹ (A)
widest bands in which a diagonal entry of the undamped permittivity is negative (a weak mode's narrow break can end one,
  so the unbroken band may be wider): 381–447 cm⁻¹ along x; 325–399 cm⁻¹ along y; 494–503 cm⁻¹ along z
highest longitudinal mode: 2413 cm⁻¹ (4.1 µm)
